# A search for the first reaction for S267: BaEuZnBr6

Its self-consistent runs, the preliminary ones and those for corrections included. Energies and band edges depend on the cutoff and k-points, and different programs and functionals share no zero
| Program | Functional | Cutoff (eV) | Cell | Å³/atom | k-points | Energy (eV) | Pressure (GPa) | Largest force (eV/Å) |
| --- | --- | --- | --- | --- | --- | --- | --- | --- |
| VASP | r2scan+rvv10 (spin) | 500 | Ba4Br8 | 34.482 | 6 | −244.60674 |  | 0.0300 |
| VASP | r2scan+rvv10 | 600 | Ba4Br8 | 33.642 | 6 | −244.63728 | 0.013 | 0.0061 |
| VASP | r2scan+rvv10 | 600 | Ba4Br8 | 33.642 | 16 | −244.64336 | 0.026 | 0.0075 |
| VASP | r2scan+rvv10 (spin) | 500 | Eu8Br16 | 32.892 | 5 | −575.89400 |  | 0.0351 |
| VASP | r2scan+rvv10 (spin) | 600 | Eu8Br16 | 31.747 | 5 | −576.12667 | 0.029 | 0.0188 |
| VASP | r2scan+rvv10 (spin) | 500 | Eu8Br16 | 31.747 | 5 | −575.94021 |  | 0.0166 |
| VASP | r2scan+rvv10 (spin) | 500 | Eu8Br16 | 31.747 | 5 | −575.97480 |  | 0.0175 |
| VASP | r2scan+rvv10 (spin) | 500 | Eu8Br16 | 31.747 | 5 | −575.94201 |  | 0.0179 |
| VASP | r2scan+rvv10 (spin) | 500 | Eu8Br16 | 31.747 | 5 | −575.94443 |  | 0.0177 |
| VASP | r2scan+rvv10 (spin) | 500 | Eu8Br16 | 31.747 | 5 | −575.94286 |  | 0.0166 |
| VASP | r2scan+rvv10 (spin) | 600 | Eu8Br16 | 31.747 | 12 | −576.12794 | −0.003 | 0.0186 |
| VASP | r2scan+rvv10 (spin) | 500 | Zn16Br32 | 32.265 | 3 | −602.11630 |  | 0.0382 |
| VASP | r2scan+rvv10 | 600 | Zn16Br32 | 28.882 | 3 | −602.57816 | −0.003 | 0.0070 |
| VASP | r2scan+rvv10 | 600 | Zn16Br32 | 28.882 | 5 | −602.65018 | −0.055 | 0.0078 |
| VASP | r2scan+rvv10 (spin) | 500 | Eu4Br8 | 33.642 | 8 | −287.90080 |  | 0.0556 |
| VASP | r2scan+rvv10 (spin) | 600 | Eu4Br8 | 31.947 | 6 | −288.04543 | 0.006 | 0.0074 |
| VASP | r2scan+rvv10 (spin) | 500 | Eu4Br8 | 31.947 | 8 | −287.95705 |  | 0.0110 |
| VASP | r2scan+rvv10 (spin) | 500 | Eu4Br8 | 31.947 | 8 | −287.97253 |  | 0.0063 |
| VASP | r2scan+rvv10 (spin) | 500 | Eu4Br8 | 31.947 | 8 | −287.95736 |  | 0.0059 |
| VASP | r2scan+rvv10 (spin) | 500 | Eu4Br8 | 31.947 | 8 | −287.95658 |  | 0.0110 |
| VASP | r2scan+rvv10 (spin) | 500 | Eu8Br16 | 31.947 | 5 | −575.93609 |  | 0.0099 |
| VASP | r2scan+rvv10 (spin) | 500 | Eu4Br8 | 31.947 | 10 | −287.97307 |  | 0.0067 |
| VASP | r2scan+rvv10 (spin) | 600 | Eu4Br8 | 31.947 | 22 | −288.05189 | −0.028 | 0.0074 |
| VASP | r2scan+rvv10 (spin) | 500 | Ba4Zn4Br16 | 33.444 | 5 | −395.18723 |  | 0.0724 |
| VASP | r2scan+rvv10 | 600 | Ba4Zn4Br16 | 32.466 | 5 | −395.26262 | 0.011 | 0.0147 |
| VASP | r2scan+rvv10 | 600 | Ba4Zn4Br16 | 32.466 | 12 | −395.26318 | 0.044 | 0.0153 |
| VASP | r2scan+rvv10 (spin) | 500 | Eu4Br10 | 32.772 | 6 | −316.29722 |  | 0.0714 |
| VASP | r2scan+rvv10 (spin) | 600 | Eu4Br10 | 31.295 | 8 | −316.41846 | 0.068 | 0.0153 |
| VASP | r2scan+rvv10 (spin) | 500 | Eu4Br10 | 31.295 | 14 | −316.34455 |  | 0.0266 |
| VASP | r2scan+rvv10 (spin) | 500 | Eu4Br10 | 31.295 | 14 | −316.36252 |  | 0.0145 |
| VASP | r2scan+rvv10 (spin) | 500 | Eu4Br10 | 31.295 | 14 | −316.24674 |  | 0.0319 |
| VASP | r2scan+rvv10 (spin) | 500 | Eu4Br10 | 31.295 | 14 | −316.35427 |  | 0.0277 |
| VASP | r2scan+rvv10 (spin) | 500 | Eu8Br20 | 31.295 | 8 | −632.70943 |  | 0.0146 |
| VASP | r2scan+rvv10 (spin) | 500 | Eu4Br10 | 31.295 | 14 | −316.36250 |  | 0.0149 |
| VASP | r2scan+rvv10 (spin) | 600 | Eu4Br10 | 31.295 | 39 | −316.41808 | 0.116 | 0.0171 |
| VASP | r2scan+rvv10 (spin) | 500 | Eu2Br2O2 | 21.943 | 12 | −132.06519 |  | 0.0227 |
| VASP | r2scan+rvv10 (spin) | 600 | Eu2Br2O2 | 20.534 | 15 | −132.12546 | 0.006 | 0.0043 |
| VASP | r2scan+rvv10 (spin) | 600 | Eu2Br2O2 | 20.519 | 15 | −132.12544 | 0.003 | 0.0012 |
| VASP | r2scan+rvv10 (spin) | 500 | Eu2Br2O2 | 20.519 | 18 | −132.07206 |  | 0.0603 |
| VASP | r2scan+rvv10 (spin) | 500 | Eu2Br2O2 | 20.519 | 18 | −132.11287 |  | 0.0182 |
| VASP | r2scan+rvv10 (spin) | 500 | Eu4Br4O4 | 20.519 | 22 | −264.15201 |  | 0.0663 |
| VASP | r2scan+rvv10 (spin) | 500 | Eu2Br2O2 | 20.519 | 24 | −132.11247 |  | 0.0173 |
| VASP | r2scan+rvv10 (spin) | 500 | Eu4Br4O4 | 20.519 | 12 | −264.22767 |  | 0.0105 |
| VASP | r2scan+rvv10 (spin) | 600 | Eu2Br2O2 | 20.519 | 50 | −132.12557 | 0.020 | 0.0090 |
| VASP | r2scan+rvv10 (spin) | 500 | Eu2Br2O2 | 21.943 | 18 | −132.06944 |  | 0.0340 |
| VASP | r2scan+rvv10 (spin) | 500 | Eu2Br2O2 | 21.943 | 18 | −132.02695 |  | 0.0817 |
| VASP | r2scan+rvv10 (spin) | 500 | Eu4Br4O4 | 21.943 | 18 | −264.05970 |  | 0.0997 |
| VASP | r2scan+rvv10 (spin) | 500 | Eu2Br2O2 | 21.943 | 24 | −132.06926 |  | 0.0339 |
| VASP | r2scan+rvv10 (spin) | 500 | Eu2Br6 | 31.231 | 10 | −171.09183 |  | 0.1249 |
| VASP | r2scan+rvv10 (spin) | 600 | Eu2Br6 | 29.675 | 15 | −171.16695 | 0.024 | 0.0038 |
| VASP | r2scan+rvv10 (spin) | 500 | Eu2Br6 | 29.675 | 20 | −171.10819 |  | 0.0266 |
| VASP | r2scan+rvv10 (spin) | 500 | Eu2Br6 | 29.675 | 20 | −171.13235 |  | 0.0147 |
| VASP | r2scan+rvv10 (spin) | 500 | Eu4Br12 | 29.675 | 17 | −342.19750 |  | 0.0399 |
| VASP | r2scan+rvv10 (spin) | 500 | Eu2Br6 | 29.675 | 26 | −171.13172 |  | 0.0121 |
| VASP | r2scan+rvv10 (spin) | 500 | Eu4Br12 | 29.675 | 15 | −342.25416 |  | 0.0103 |
| VASP | r2scan+rvv10 (spin) | 500 | Eu2Br6 | 29.675 | 23 | −171.13223 |  | 0.0128 |
| VASP | r2scan+rvv10 (spin) | 600 | Eu2Br6 | 29.675 | 52 | −171.15511 | −0.045 | 0.0121 |
